# Ordering by a cluster expansion and Monte Carlo: ZnFeNiI6

DFT here is VASP in r²SCAN+rVV10.

## The cells

The lattice of ZnFeNiI6 (F3), in its primitive cell (Å, degrees and fractional coordinates), with the shared sites' fillings Fe 0.333, Ni 0.333, Zn 0.333
Pm; a 6.914, b 4.036, c 21.071, α 90.0, β 93.2, γ 90.0
Fe/Ni/Zn 0.617 0.500 0.152
Fe/Ni/Zn 0.230 0.500 0.836
Fe/Ni/Zn 0.117 0.000 0.152
Fe/Ni/Zn 0.730 0.000 0.837
Fe/Ni/Zn 0.532 0.000 0.450
Fe/Ni/Zn 0.044 0.000 0.538
I 0.462 0.000 0.227
I 0.272 0.500 0.077
I 0.665 0.500 0.388
I 0.408 0.000 0.911
I 0.551 0.500 0.761
I 0.051 0.000 0.762
I 0.772 0.000 0.077
I 0.195 0.500 0.600
I 0.685 0.000 0.566
I 0.162 0.000 0.423
I 0.910 0.500 0.912
I 0.965 0.500 0.227

The last line of VASP's OSZICAR on the fine mesh, in eV for the primitive cell
F3-15, 36 atoms: 1 F= -.74384046E+03 E0= -.74384046E+03  d E =-.434616E-26  mag=    23.9996
F3-7, 36 atoms: 1 F= -.74381532E+03 E0= -.74381532E+03  d E =-.350633E-19  mag=    24.0000
F3-1, 18 atoms: 1 F= -.37190192E+03 E0= -.37190192E+03  d E =-.159946E-17  mag=    12.0008
O4, 18 atoms: 1 F= -.37189517E+03 E0= -.37189517E+03  d E =-.594593E-40  mag=    12.0000
F3-213, 36 atoms: 1 F= -.74342693E+03 E0= -.74342693E+03  d E =-.218386E-18  mag=    24.0000
O6, 18 atoms: 1 F= -.37152164E+03 E0= -.37152164E+03  d E =-.115712E-22  mag=    12.0000
O7, 18 atoms: 1 F= -.37151619E+03 E0= -.37151619E+03  d E =-.519135E-38  mag=    12.0000
O8, 18 atoms: 1 F= -.37151506E+03 E0= -.37151506E+03  d E =-.154097E-36  mag=    11.9999
O9, 18 atoms: 1 F= -.37151451E+03 E0= -.37151451E+03  d E =-.111351E-11  mag=    11.9999
O10, 18 atoms: 1 F= -.37150588E+03 E0= -.37150588E+03  d E =-.140702E-31  mag=    12.0000
O11, 18 atoms: 1 F= -.37150507E+03 E0= -.37150507E+03  d E =-.518252E-19  mag=    11.9999

Orderings in DFT, in meV per atom from the lowest. Those without an earlier name are named O with their rank
| Ordering | Atoms | Space group | Volume (Å³/atom) | Gap in r²SCAN+rVV10 (eV) | DFT | Predicted with it left out |
| --- | --- | --- | --- | --- | --- | --- |
| F3-15 | 36 | P1 | 33.49 | 0.641 | 0.00 | −0.59 |
| F3-7 | 36 | Cm | 33.47 | 0.624 | 0.70 | 0.69 |
| F3-1 | 18 | P1 | 33.26 | 0.522 | 1.02 | 2.72 |
| O4 | 18 | P1 | 33.37 | 0.626 | 1.39 | 1.36 |
| F3-213 | 36 | P1 | 33.46 | 0.568 | 11.49 | 11.08 |
| O6 | 18 | P1 | 33.00 | 0.619 | 22.14 | 22.28 |
| O7 | 18 | P1 | 33.07 | 0.605 | 22.45 | 22.64 |
| O8 | 18 | P1 | 32.91 | 0.565 | 22.51 | 22.32 |
| O9 | 18 | P1 | 33.01 | 0.595 | 22.54 | 22.10 |
| O10 | 18 | P1 | 33.24 | 0.564 | 23.02 | 22.93 |
| O11 | 18 | P1 | 33.18 | 0.568 | 23.06 | 23.26 |

## The lowest new orderings as DFT relaxed them

O4: a 4.051, b 6.907, c 21.504, α 93.1, β 90.0, γ 89.2
Ni 0.499 0.347 0.851
Ni 0.500 0.737 0.161
Fe 0.995 0.849 0.850
Fe 0.999 0.238 0.161
Zn 0.994 0.524 0.556
Zn 0.993 0.006 0.456
I 0.995 0.496 0.780
I 0.495 0.689 0.924
I 0.497 0.399 0.619
I 0.004 0.564 0.090
I 0.502 0.421 0.236
I 0.996 0.910 0.232
I 0.002 0.198 0.922
I 0.496 0.860 0.392
I 0.993 0.379 0.442
I 0.993 0.901 0.570
I 0.497 0.053 0.087
I 0.500 0.006 0.775
Energy 1.39 meV per atom.

O6: a 4.062, b 6.926, c 21.144, α 92.8, β 89.8, γ 89.9
Zn 0.499 0.377 0.849
Ni 0.494 0.763 0.165
Fe 0.000 0.877 0.850
Ni 0.994 0.263 0.164
Fe 0.997 0.478 0.550
Zn 0.999 0.950 0.457
I 0.990 0.537 0.773
I 0.497 0.721 0.926
I 0.496 0.347 0.612
I 0.995 0.585 0.094
I 0.493 0.438 0.236
I 0.994 0.942 0.235
I 0.008 0.220 0.925
I 0.500 0.795 0.395
I 0.997 0.317 0.435
I 0.998 0.853 0.574
I 0.496 0.085 0.093
I 0.503 0.031 0.773
Energy 22.14 meV per atom.

O7: a 4.059, b 6.944, c 21.149, α 93.2, β 90.0, γ 89.7
Fe 0.498 0.379 0.848
Zn 0.492 0.769 0.164
Ni 0.999 0.879 0.849
Ni 0.992 0.269 0.163
Zn 0.003 0.458 0.552
Fe 1.000 0.955 0.459
I 0.001 0.540 0.774
I 0.500 0.730 0.922
I 0.503 0.323 0.614
I 0.991 0.582 0.089
I 0.492 0.441 0.237
I 0.994 0.959 0.238
I 0.995 0.219 0.923
I 0.501 0.804 0.397
I 0.002 0.321 0.435
I 1.000 0.830 0.574
I 0.493 0.095 0.090
I 0.495 0.026 0.776
Energy 22.45 meV per atom.

O8: a 4.058, b 6.946, c 21.040, α 92.9, β 90.0, γ 90.1
Zn 0.500 0.382 0.847
Fe 0.496 0.765 0.165
Ni 1.000 0.882 0.847
Ni 0.995 0.264 0.164
Fe 0.997 0.474 0.551
Zn 0.996 0.945 0.460
I 0.999 0.547 0.772
I 0.500 0.732 0.921
I 0.497 0.341 0.613
I 0.997 0.581 0.090
I 0.497 0.436 0.238
I 0.994 0.951 0.240
I 1.000 0.218 0.922
I 0.495 0.786 0.399
I 0.996 0.308 0.436
I 0.997 0.847 0.578
I 0.494 0.092 0.091
I 0.500 0.030 0.773
Energy 22.51 meV per atom.

O9: a 4.061, b 6.935, c 21.123, α 92.7, β 90.1, γ 89.6
Fe 0.498 0.381 0.848
Zn 0.492 0.766 0.164
Ni 0.998 0.881 0.848
Ni 0.991 0.265 0.163
Fe 0.001 0.472 0.552
Zn 0.001 0.944 0.459
I 0.999 0.544 0.774
I 0.501 0.730 0.921
I 0.503 0.340 0.614
I 0.990 0.580 0.089
I 0.492 0.436 0.237
I 0.994 0.953 0.238
I 0.996 0.219 0.922
I 0.502 0.789 0.398
I 0.001 0.310 0.437
I 0.002 0.846 0.576
I 0.492 0.094 0.090
I 0.493 0.030 0.775
Energy 22.54 meV per atom.

O10: a 4.062, b 6.930, c 21.285, α 93.0, β 90.0, γ 89.9
Ni 0.499 0.356 0.849
Ni 0.498 0.739 0.163
Zn 0.999 0.857 0.849
Fe 0.995 0.240 0.163
Zn 0.996 0.509 0.553
Fe 0.995 0.006 0.459
I 0.999 0.506 0.777
I 0.498 0.693 0.924
I 0.496 0.376 0.615
I 0.998 0.565 0.091
I 0.497 0.424 0.239
I 0.997 0.913 0.234
I 0.999 0.205 0.921
I 0.496 0.858 0.396
I 0.996 0.375 0.437
I 0.994 0.883 0.573
I 0.496 0.056 0.088
I 0.499 0.018 0.773
Energy 23.02 meV per atom.

O11: a 4.064, b 6.912, c 21.281, α 92.8, β 90.0, γ 90.4
Ni 0.499 0.354 0.849
Ni 0.498 0.744 0.163
Fe 0.998 0.855 0.849
Zn 0.997 0.245 0.163
Fe 0.997 0.517 0.553
Zn 0.994 0.991 0.458
I 0.002 0.505 0.778
I 0.501 0.694 0.923
I 0.496 0.388 0.616
I 0.998 0.571 0.091
I 0.496 0.430 0.239
I 0.997 0.917 0.234
I 0.995 0.203 0.922
I 0.493 0.839 0.396
I 0.997 0.360 0.439
I 0.997 0.894 0.574
I 0.499 0.058 0.088
I 0.496 0.014 0.774
Energy 23.06 meV per atom.

## Every temperature

Canonical Monte Carlo (mchammer), cooling 16 boxes of 12×12×2 cells with 1728 shared sites, for about 68 kept sweeps at each temperature. Energies are from the lowest ordering in DFT, and ± is the standard error over the boxes. Vibrations are left out. The random limit has 37.35 meV per atom (its height over that ordering's fitted energy varies by ± 0.54 over refits), and an entropy of 0.3662 k per atom, from which the rest is integrated. Its error grows on cooling, and can take it below zero
| T (K) | Energy (meV/atom) | Heat capacity (k per shared site) | Entropy (k/atom) | Free energy (meV/atom) |
| --- | --- | --- | --- | --- |
| 40000 | 35.99 ± 0.03 | 0.001 ± 0.000 | 0.3660 | −1225.61 |
| 16000 | 33.99 ± 0.04 | 0.007 ± 0.000 | 0.3650 | −469.25 |
| 9000 | 31.59 ± 0.03 | 0.022 ± 0.001 | 0.3626 | −249.60 |
| 6000 | 28.74 ± 0.04 | 0.046 ± 0.002 | 0.3580 | −156.35 |
| 4000 | 24.38 ± 0.06 | 0.107 ± 0.007 | 0.3474 | −95.38 |
| 3000 | 20.38 ± 0.06 | 0.162 ± 0.011 | 0.3339 | −65.94 |
| 2400 | 16.92 ± 0.06 | 0.218 ± 0.012 | 0.3189 | −49.02 |
| 2000 | 13.90 ± 0.04 | 0.285 ± 0.017 | 0.3027 | −38.28 |
| 1700 | 11.30 ± 0.02 | 0.301 ± 0.008 | 0.2863 | −30.65 |
| 1652 | 10.93 ± 0.02 | 0.307 ± 0.010 | 0.2838 | −29.47 |
| 1588 | 10.34 ± 0.02 | 0.306 ± 0.011 | 0.2796 | −27.92 |
| 1524 | 9.74 ± 0.02 | 0.299 ± 0.009 | 0.2751 | −26.39 |
| 1450 | 9.05 ± 0.02 | 0.332 ± 0.009 | 0.2697 | −24.65 |
| 1397 | 8.56 ± 0.02 | 0.306 ± 0.012 | 0.2657 | −23.43 |
| 1334 | 7.98 ± 0.02 | 0.321 ± 0.008 | 0.2608 | −22.00 |
| 1270 | 7.36 ± 0.01 | 0.332 ± 0.013 | 0.2552 | −20.57 |
| 1200 | 6.74 ± 0.03 | 0.303 ± 0.009 | 0.2495 | −19.05 |
| 1143 | 6.18 ± 0.02 | 0.316 ± 0.008 | 0.2439 | −17.84 |
| 1080 | 5.64 ± 0.01 | 0.313 ± 0.013 | 0.2382 | −16.53 |
| 1050 | 5.34 ± 0.02 | 0.275 ± 0.014 | 0.2349 | −15.92 |
| 1016 | 5.01 ± 0.02 | 0.283 ± 0.014 | 0.2313 | −15.24 |
| 900 | 4.02 ± 0.03 | 0.256 ± 0.016 | 0.2192 | −12.98 |
| 780 | 2.94 ± 0.03 | 0.235 ± 0.024 | 0.2042 | −10.79 |
| 680 | 2.26 ± 0.02 | 0.180 ± 0.019 | 0.1934 | −9.07 |
| 600 | 1.69 ± 0.03 | 0.150 ± 0.014 | 0.1830 | −7.77 |
| 520 | 1.25 ± 0.02 | 0.099 ± 0.012 | 0.1738 | −6.54 |
| 450 | 0.95 ± 0.02 | 0.064 ± 0.012 | 0.1665 | −5.51 |
| 390 | 0.73 ± 0.02 | 0.035 ± 0.007 | 0.1605 | −4.66 |
| 340 | 0.61 ± 0.01 | 0.024 ± 0.006 | 0.1567 | −3.98 |
| 300 | 0.56 ± 0.01 | 0.021 ± 0.005 | 0.1548 | −3.44 |
| 260 | 0.51 ± 0.01 | 0.015 ± 0.002 | 0.1528 | −2.91 |
| 225 | 0.48 ± 0.01 | 0.019 ± 0.004 | 0.1514 | −2.45 |
| 195 | 0.45 ± 0.01 | 0.018 ± 0.001 | 0.1499 | −2.06 |
| 170 | 0.43 ± 0.01 | 0.030 ± 0.005 | 0.1487 | −1.74 |
| 145 | 0.41 ± 0.01 | 0.030 ± 0.001 | 0.1470 | −1.42 |
| 125 | 0.39 ± 0.01 | 0.037 ± 0.002 | 0.1451 | −1.17 |
| 105 | 0.36 ± 0.01 | 0.047 ± 0.002 | 0.1423 | −0.92 |
| 90 | 0.33 ± 0.01 | 0.067 ± 0.004 | 0.1383 | −0.74 |
| 75 | 0.30 ± 0.01 | 0.071 ± 0.003 | 0.1342 | −0.57 |
| 62 | 0.26 ± 0.01 | 0.085 ± 0.005 | 0.1280 | −0.42 |
| 50 | 0.23 ± 0.01 | 0.113 ± 0.008 | 0.1205 | −0.29 |
| 40 | 0.19 ± 0.01 | 0.148 ± 0.013 | 0.1108 | −0.19 |

Order of Fe/Ni/Zn in those boxes. α is the Warren–Cowley parameter of a shell, with its number of neighbours: negative where unlike neighbours are commoner than by chance. The strongest wave's share of the occupations' variance, and the correlation beyond a quarter of the box along each axis (a root mean square), are near 0 without long-range order. Both leave out the order that comes from each element's preference for kinds of site, which the next table has, so they are also 0 in a crystal that is fully ordered in that way
| T (K) | α at 3.90 Å (0.333) | α at 3.93 Å (0.333) | α at 4.00 Å (2.67) | α at 4.04 Å (2) | α at 5.61 Å (0.667) | Strongest wave | Far along a | Far along b | Far along c |
| --- | --- | --- | --- | --- | --- | --- | --- | --- | --- |
| 40000 | 0.001 | −0.003 | −0.002 | 0.000 | −0.005 | 0.013 | 0.02 | 0.02 | 0.02 |
| 16000 | 0.005 | 0.004 | 0.000 | 0.000 | 0.003 | 0.014 | 0.02 | 0.02 | 0.02 |
| 9000 | 0.014 | 0.024 | 0.005 | 0.008 | 0.018 | 0.013 | 0.02 | 0.02 | 0.02 |
| 6000 | 0.050 | 0.035 | 0.011 | 0.019 | 0.046 | 0.013 | 0.02 | 0.02 | 0.02 |
| 4000 | 0.108 | 0.106 | 0.028 | 0.049 | 0.110 | 0.013 | 0.02 | 0.02 | 0.02 |
| 3000 | 0.190 | 0.190 | 0.047 | 0.089 | 0.187 | 0.013 | 0.02 | 0.02 | 0.02 |
| 2400 | 0.268 | 0.265 | 0.067 | 0.126 | 0.269 | 0.012 | 0.02 | 0.02 | 0.02 |
| 2000 | 0.355 | 0.348 | 0.087 | 0.169 | 0.354 | 0.012 | 0.02 | 0.02 | 0.02 |
| 1700 | 0.438 | 0.437 | 0.108 | 0.209 | 0.437 | 0.011 | 0.02 | 0.02 | 0.02 |
| 1652 | 0.449 | 0.448 | 0.112 | 0.215 | 0.450 | 0.012 | 0.02 | 0.02 | 0.02 |
| 1588 | 0.469 | 0.469 | 0.116 | 0.224 | 0.471 | 0.011 | 0.02 | 0.02 | 0.02 |
| 1524 | 0.495 | 0.494 | 0.123 | 0.239 | 0.496 | 0.011 | 0.02 | 0.02 | 0.02 |
| 1450 | 0.521 | 0.520 | 0.129 | 0.249 | 0.521 | 0.011 | 0.02 | 0.02 | 0.02 |
| 1397 | 0.538 | 0.540 | 0.133 | 0.259 | 0.541 | 0.011 | 0.02 | 0.02 | 0.02 |
| 1334 | 0.565 | 0.564 | 0.139 | 0.272 | 0.565 | 0.011 | 0.02 | 0.02 | 0.02 |
| 1270 | 0.591 | 0.592 | 0.146 | 0.285 | 0.592 | 0.011 | 0.02 | 0.02 | 0.02 |
| 1200 | 0.620 | 0.620 | 0.154 | 0.299 | 0.622 | 0.011 | 0.02 | 0.02 | 0.02 |
| 1143 | 0.646 | 0.647 | 0.160 | 0.311 | 0.648 | 0.011 | 0.02 | 0.02 | 0.02 |
| 1080 | 0.674 | 0.672 | 0.167 | 0.324 | 0.674 | 0.011 | 0.02 | 0.02 | 0.02 |
| 1050 | 0.689 | 0.690 | 0.169 | 0.332 | 0.691 | 0.011 | 0.02 | 0.02 | 0.02 |
| 1016 | 0.707 | 0.707 | 0.174 | 0.339 | 0.708 | 0.011 | 0.02 | 0.02 | 0.02 |
| 900 | 0.763 | 0.764 | 0.188 | 0.368 | 0.764 | 0.010 | 0.02 | 0.02 | 0.02 |
| 780 | 0.830 | 0.830 | 0.204 | 0.400 | 0.830 | 0.010 | 0.02 | 0.02 | 0.02 |
| 680 | 0.874 | 0.874 | 0.215 | 0.417 | 0.875 | 0.010 | 0.01 | 0.02 | 0.02 |
| 600 | 0.912 | 0.912 | 0.224 | 0.432 | 0.913 | 0.010 | 0.02 | 0.02 | 0.02 |
| 520 | 0.944 | 0.944 | 0.230 | 0.445 | 0.944 | 0.010 | 0.02 | 0.02 | 0.02 |
| 450 | 0.965 | 0.965 | 0.234 | 0.452 | 0.965 | 0.010 | 0.02 | 0.02 | 0.02 |
| 390 | 0.981 | 0.980 | 0.238 | 0.456 | 0.981 | 0.010 | 0.02 | 0.02 | 0.02 |
| 340 | 0.989 | 0.988 | 0.238 | 0.456 | 0.988 | 0.010 | 0.01 | 0.02 | 0.02 |
| 300 | 0.992 | 0.992 | 0.239 | 0.452 | 0.992 | 0.010 | 0.02 | 0.01 | 0.01 |
| 260 | 0.994 | 0.994 | 0.238 | 0.448 | 0.994 | 0.010 | 0.02 | 0.02 | 0.02 |
| 225 | 0.996 | 0.996 | 0.235 | 0.443 | 0.996 | 0.011 | 0.02 | 0.02 | 0.02 |
| 195 | 0.996 | 0.996 | 0.233 | 0.434 | 0.996 | 0.011 | 0.02 | 0.02 | 0.02 |
| 170 | 0.997 | 0.997 | 0.233 | 0.427 | 0.997 | 0.011 | 0.02 | 0.02 | 0.02 |
| 145 | 0.997 | 0.997 | 0.228 | 0.416 | 0.997 | 0.012 | 0.02 | 0.02 | 0.02 |
| 125 | 0.997 | 0.997 | 0.224 | 0.404 | 0.997 | 0.012 | 0.02 | 0.02 | 0.02 |
| 105 | 0.997 | 0.997 | 0.222 | 0.389 | 0.997 | 0.012 | 0.02 | 0.02 | 0.02 |
| 90 | 0.998 | 0.998 | 0.216 | 0.374 | 0.998 | 0.013 | 0.02 | 0.02 | 0.02 |
| 75 | 0.998 | 0.998 | 0.213 | 0.357 | 0.998 | 0.014 | 0.02 | 0.02 | 0.02 |
| 62 | 0.998 | 0.998 | 0.208 | 0.335 | 0.998 | 0.016 | 0.02 | 0.02 | 0.02 |
| 50 | 0.998 | 0.998 | 0.204 | 0.304 | 0.998 | 0.018 | 0.02 | 0.03 | 0.02 |
| 40 | 0.998 | 0.998 | 0.201 | 0.270 | 0.998 | 0.023 | 0.02 | 0.05 | 0.02 |

The three sizes side by side, as 4×6×2 / 6×12×2 / 12×12×2 cells, with about 2667 / 238 / 68 kept sweeps at each temperature. A larger box whose energy stays above a smaller one's may have fallen out of equilibrium, and its entropy is then too high
| T (K) | Energy (meV/atom) | Heat capacity (k per shared site) | Strongest wave of Fe/Ni/Zn |
| --- | --- | --- | --- |
| 40000 | 35.95 / 35.89 / 35.99 | 0.00 / 0.00 / 0.00 | 0.07 / 0.03 / 0.01 |
| 16000 | 34.04 / 33.97 / 33.99 | 0.01 / 0.01 / 0.01 | 0.07 / 0.03 / 0.01 |
| 9000 | 31.55 / 31.48 / 31.59 | 0.02 / 0.02 / 0.02 | 0.07 / 0.03 / 0.01 |
| 6000 | 28.69 / 28.69 / 28.74 | 0.05 / 0.05 / 0.05 | 0.07 / 0.02 / 0.01 |
| 4000 | 24.36 / 24.46 / 24.38 | 0.11 / 0.11 / 0.11 | 0.06 / 0.02 / 0.01 |
| 3000 | 20.41 / 20.44 / 20.38 | 0.19 / 0.18 / 0.16 | 0.06 / 0.02 / 0.01 |
| 2400 | 16.84 / 16.89 / 16.92 | 0.23 / 0.24 / 0.22 | 0.06 / 0.02 / 0.01 |
| 2000 | 13.79 / 13.83 / 13.90 | 0.27 / 0.27 / 0.29 | 0.06 / 0.02 / 0.01 |
| 1700 | 11.25 / 11.26 / 11.30 | 0.31 / 0.32 / 0.30 | 0.06 / 0.02 / 0.01 |
| 1652 | 10.81 / 10.87 / 10.93 | 0.31 / 0.31 / 0.31 | 0.06 / 0.02 / 0.01 |
| 1588 | 10.19 / 10.28 / 10.34 | 0.32 / 0.31 / 0.31 | 0.06 / 0.02 / 0.01 |
| 1524 | 9.65 / 9.70 / 9.74 | 0.32 / 0.32 / 0.30 | 0.06 / 0.02 / 0.01 |
| 1450 | 8.99 / 9.02 / 9.05 | 0.31 / 0.31 / 0.33 | 0.05 / 0.02 / 0.01 |
| 1397 | 8.48 / 8.54 / 8.56 | 0.32 / 0.33 / 0.31 | 0.05 / 0.02 / 0.01 |
| 1334 | 7.87 / 7.97 / 7.98 | 0.32 / 0.33 / 0.32 | 0.05 / 0.02 / 0.01 |
| 1270 | 7.28 / 7.37 / 7.36 | 0.31 / 0.33 / 0.33 | 0.05 / 0.02 / 0.01 |
| 1200 | 6.63 / 6.70 / 6.74 | 0.33 / 0.32 / 0.30 | 0.05 / 0.02 / 0.01 |
| 1143 | 6.17 / 6.20 / 6.18 | 0.31 / 0.34 / 0.32 | 0.05 / 0.02 / 0.01 |
| 1080 | 5.57 / 5.58 / 5.64 | 0.32 / 0.32 / 0.31 | 0.05 / 0.02 / 0.01 |
| 1050 | 5.29 / 5.28 / 5.34 | 0.31 / 0.32 / 0.28 | 0.05 / 0.02 / 0.01 |
| 1016 | 4.97 / 5.03 / 5.01 | 0.33 / 0.30 / 0.28 | 0.05 / 0.02 / 0.01 |
| 900 | 3.91 / 4.00 / 4.02 | 0.28 / 0.31 / 0.26 | 0.05 / 0.02 / 0.01 |
| 780 | 2.89 / 3.04 / 2.94 | 0.28 / 0.24 / 0.23 | 0.05 / 0.02 / 0.01 |
| 680 | 2.10 / 2.25 / 2.26 | 0.26 / 0.24 / 0.18 | 0.05 / 0.02 / 0.01 |
| 600 | 1.53 / 1.62 / 1.69 | 0.21 / 0.20 / 0.15 | 0.05 / 0.02 / 0.01 |
| 520 | 1.07 / 1.19 / 1.25 | 0.19 / 0.15 / 0.10 | 0.05 / 0.02 / 0.01 |
| 450 | 0.74 / 0.86 / 0.95 | 0.15 / 0.11 / 0.06 | 0.05 / 0.02 / 0.01 |
| 390 | 0.54 / 0.63 / 0.73 | 0.07 / 0.03 / 0.03 | 0.05 / 0.02 / 0.01 |
| 340 | 0.49 / 0.52 / 0.61 | 0.05 / 0.03 / 0.02 | 0.05 / 0.02 / 0.01 |
| 300 | 0.45 / 0.47 / 0.56 | 0.01 / 0.02 / 0.02 | 0.05 / 0.02 / 0.01 |
| 260 | 0.43 / 0.43 / 0.51 | 0.01 / 0.01 / 0.02 | 0.05 / 0.02 / 0.01 |
| 225 | 0.42 / 0.42 / 0.48 | 0.01 / 0.01 / 0.02 | 0.05 / 0.02 / 0.01 |
| 195 | 0.40 / 0.41 / 0.45 | 0.02 / 0.02 / 0.02 | 0.05 / 0.02 / 0.01 |
| 170 | 0.39 / 0.39 / 0.43 | 0.02 / 0.02 / 0.03 | 0.05 / 0.02 / 0.01 |
| 145 | 0.37 / 0.37 / 0.41 | 0.03 / 0.03 / 0.03 | 0.05 / 0.02 / 0.01 |
| 125 | 0.35 / 0.35 / 0.39 | 0.04 / 0.04 / 0.04 | 0.05 / 0.02 / 0.01 |
| 105 | 0.33 / 0.33 / 0.36 | 0.05 / 0.05 / 0.05 | 0.05 / 0.02 / 0.01 |
| 90 | 0.30 / 0.31 / 0.33 | 0.06 / 0.06 / 0.07 | 0.05 / 0.02 / 0.01 |
| 75 | 0.27 / 0.28 / 0.30 | 0.08 / 0.08 / 0.07 | 0.06 / 0.02 / 0.01 |
| 62 | 0.24 / 0.24 / 0.26 | 0.10 / 0.10 / 0.09 | 0.06 / 0.03 / 0.02 |
| 50 | 0.20 / 0.21 / 0.23 | 0.13 / 0.12 / 0.11 | 0.07 / 0.03 / 0.02 |
| 40 | 0.16 / 0.17 / 0.19 | 0.15 / 0.14 / 0.15 | 0.09 / 0.04 / 0.02 |
